# A search for the first reaction for F3-1: Na4MnSiPt2Pb4CSeF36

Its self-consistent runs, the preliminary ones and those for corrections included. Energies and band edges depend on the cutoff and k-points, and different programs and functionals share no zero
| Program | Functional | Cutoff (eV) | Cell | Å³/atom | k-points | Energy (eV) | Pressure (GPa) | Largest force (eV/Å) |
| --- | --- | --- | --- | --- | --- | --- | --- | --- |
| VASP | r2scan+rvv10 (spin) | 500 | C2F8 | 15.412 | 13 | −62.23795 |  | 0.0774 |
| VASP | r2scan+rvv10 | 600 | C2F8 | 11.809 | 9 | −62.41822 | −0.097 | 0.0255 |
| VASP | r2scan+rvv10 | 600 | C2F8 | 11.789 | 12 | −62.41856 | 0.085 | 0.0128 |
| VASP | r2scan+rvv10 | 600 | C2F8 | 11.789 | 57 | −62.41869 | −0.056 | 0.0126 |
| VASP | r2scan+rvv10 (spin) | 500 | Pb4F8 | 16.100 | 12 | −275.77993 |  | 0.0422 |
| VASP | r2scan+rvv10 | 600 | Pb4F8 | 15.566 | 9 | −275.79955 | 0.082 | 0.0083 |
| VASP | r2scan+rvv10 | 600 | Pb4F8 | 15.566 | 28 | −275.79921 | 0.017 | 0.0084 |
| VASP | r2scan+rvv10 (spin) | 500 | F12Mn2Na4 | 12.813 | 9 | −132.09667 |  | 0.0546 |
| VASP | r2scan+rvv10 (spin) | 600 | F12Mn2Na4 | 12.633 | 6 | −132.11144 | 0.012 | 0.0038 |
| VASP | r2scan+rvv10 | 500 | F12Mn2Na4 | 12.633 | 6 | −125.92114 |  | 0.1809 |
| VASP | r2scan+rvv10 (spin) | 500 | F12Mn2Na4 | 12.633 | 6 | −132.09822 |  | 0.0323 |
| VASP | r2scan+rvv10 (spin) | 500 | F12Mn2Na4 | 12.633 | 6 | −132.09770 |  | 0.0301 |
| VASP | r2scan+rvv10 (spin) | 500 | F24Mn4Na8 | 12.633 | 9 | −264.18797 |  | 0.0324 |
| VASP | r2scan+rvv10 (spin) | 500 | F12Mn2Na4 | 12.633 | 9 | −132.09672 |  | 0.0326 |
| VASP | r2scan+rvv10 (spin) | 600 | F12Mn2Na4 | 12.633 | 18 | −132.11116 | 0.102 | 0.0036 |
| VASP | r2scan+rvv10 (spin) | 500 | Pt1Pb1F6 | 13.181 | 12 | −139.65798 |  | 0.0287 |
| VASP | r2scan+rvv10 | 600 | Pt1Pb1F6 | 12.814 | 12 | −139.67131 | 0.007 | 0.0065 |
| VASP | r2scan+rvv10 | 600 | Pt1Pb1F6 | 12.814 | 46 | −139.67311 | −0.004 | 0.0064 |
| VASP | r2scan+rvv10 (spin) | 500 | Se4Pb4F24 | 14.896 | 7 | −414.54296 |  | 0.2742 |
| VASP | r2scan+rvv10 | 600 | Se4Pb4F24 | 14.107 | 5 | −414.62531 | 0.047 | 0.0155 |
| VASP | r2scan+rvv10 | 600 | Se4Pb4F24 | 14.107 | 20 | −414.62282 | −0.005 | 0.0150 |
| VASP | r2scan+rvv10 (spin) | 500 | Pb1Mn1F6 | 12.716 | 12 | −110.29624 |  | 0.0325 |
| VASP | r2scan+rvv10 (spin) | 600 | Pb1Mn1F6 | 12.463 | 12 | −110.31733 | −0.087 | 0.0268 |
| VASP | r2scan+rvv10 | 500 | Pb1Mn1F6 | 12.463 | 12 | −107.39823 |  | 0.0822 |
| VASP | r2scan+rvv10 (spin) | 500 | Pb1Mn1F6 | 12.463 | 12 | −110.30834 |  | 0.0230 |
| VASP | r2scan+rvv10 (spin) | 500 | Pb2Mn2F12 | 12.463 | 6 | −220.62034 |  | 0.0262 |
| VASP | r2scan+rvv10 (spin) | 500 | Pb2Mn2F12 | 12.463 | 14 | −220.61624 |  | 0.0215 |
| VASP | r2scan+rvv10 (spin) | 500 | Pb1Mn1F6 | 12.463 | 13 | −110.30546 |  | 0.0224 |
| VASP | r2scan+rvv10 (spin) | 600 | Pb1Mn1F6 | 12.463 | 38 | −110.31721 | −0.010 | 0.0267 |
| VASP | r2scan+rvv10 (spin) | 500 | Na6Pt3F18 | 14.117 | 6 | −286.09240 |  | 0.0504 |
| VASP | r2scan+rvv10 | 600 | Na6Pt3F18 | 13.855 | 3 | −286.05420 | −0.038 | 0.0093 |
| VASP | r2scan+rvv10 | 600 | Na6Pt3F18 | 13.855 | 14 | −286.05767 | −0.304 | 0.0066 |
| VASP | r2scan+rvv10 (spin) | 500 | Si1Pb1F6 | 12.097 | 12 | −106.62931 |  | 0.0433 |
| VASP | r2scan+rvv10 | 600 | Si1Pb1F6 | 11.846 | 12 | −106.63113 | 0.112 | 0.0025 |
| VASP | r2scan+rvv10 | 600 | Si1Pb1F6 | 11.846 | 38 | −106.63112 | 0.053 | 0.0035 |
| VASP | r2scan+rvv10 (spin) | 500 | Pt1Au15 | 17.683 | 8 | −791.88941 |  | 0.0328 |
| VASP | r2scan+rvv10 | 600 | Pt1Au15 | 17.203 | 8 | −792.04424 | −0.086 | 0.0092 |
| VASP | r2scan+rvv10 (spin) | 500 | Pt1Au15 | 17.203 | 21 | −792.13194 |  | 0.0327 |
| VASP | r2scan+rvv10 | 500 | Pt1Au15 | 17.203 | 21 | −792.13194 |  | 0.0307 |
| VASP | r2scan+rvv10 | 600 | Pt1Au15 | 17.203 | 24 | −792.23613 | −0.442 | 0.0396 |
| VASP | r2scan+rvv10 | 600 | Pt1Au15 | 17.164 | 24 | −792.27373 | 0.081 | 0.0025 |
| VASP | r2scan+rvv10 (spin) | 500 | Na2Au2F8 | 13.710 | 8 | −150.95092 |  | 0.0473 |
| VASP | r2scan+rvv10 | 600 | Na2Au2F8 | 13.248 | 5 | −150.95288 | 0.051 | 0.0051 |
| VASP | r2scan+rvv10 | 600 | Na2Au2F8 | 13.248 | 20 | −150.95301 | 0.052 | 0.0059 |
